# Tests for magnetic moments: KRb3Ca6Au2F18

The nominal charges in KRb3Ca6Au2F18 are K +1, Rb +1, Ca +2, Au +1 and F -1.

Our DFT code, spin-polarised r²SCAN, polymorph S578 (state S569), seeded moments: parallel (some lines and columns)
Crystal: 60 atoms, lattice volume = 987.011 Å³
Starting moments: Σ|m| = 60 μB on 60 of 60 sites
SCF iter   1: F=-126399.244179 eV  dr2=1.87e2  M=0.463 μB ∫|m|=9.391 μB
SCF iter   2: F=-126496.023999 eV  dr2=4.36e1  M=0.000 μB ∫|m|=6.463 μB
SCF iter  11: F=-126515.551902 eV  dr2=1.46e-3  M=0.000 μB ∫|m|=0.119 μB
SCF iter  20: F=-126515.552872 eV  dr2=9.12e-10  M=0.000 μB ∫|m|=0.000 μB
SCF converged after 20 iterations
Magnetization: 0.0000 μB (260.0000 up, 260.0000 down)
Absolute magnetization: 0.0000 μB (∫|ρ↑−ρ↓|, with the PAW one-centre terms)
E sigma→0 (E₀):  -126515.552872 eV

Our DFT code, spin-polarised r²SCAN, polymorph S578 (state S569), seeded moments: opposed 1 (some lines and columns)
Crystal: 60 atoms, lattice volume = 987.011 Å³
Starting moments: Σ|m| = 60 μB on 60 of 60 sites
SCF iter   1: F=-126397.563763 eV  dr2=1.87e2  M=0.000 μB ∫|m|=11.025 μB
SCF iter   2: F=-126495.126821 eV  dr2=4.38e1  M=0.000 μB ∫|m|=7.314 μB
SCF iter  10: F=-126515.550569 eV  dr2=2.43e-3  M=0.000 μB ∫|m|=0.223 μB
SCF iter  19: F=-126515.552872 eV  dr2=3.79e-9  M=0.000 μB ∫|m|=0.000 μB
SCF converged after 19 iterations
Magnetization: 0.0000 μB (260.0000 up, 260.0000 down)
Absolute magnetization: 0.0001 μB (∫|ρ↑−ρ↓|, with the PAW one-centre terms)
E sigma→0 (E₀):  -126515.552872 eV

Our DFT code, spin-polarised r²SCAN, polymorph S578 (state S569), seeded moments: opposed 2 (some lines and columns)
Crystal: 60 atoms, lattice volume = 987.011 Å³
Starting moments: Σ|m| = 60 μB on 60 of 60 sites
SCF iter   1: F=-126397.681416 eV  dr2=1.87e2  M=0.000 μB ∫|m|=10.851 μB
SCF iter   2: F=-126495.181221 eV  dr2=4.38e1  M=0.000 μB ∫|m|=7.224 μB
SCF iter  11: F=-126515.552024 eV  dr2=1.30e-3  M=0.000 μB ∫|m|=0.102 μB
SCF iter  20: F=-126515.552872 eV  dr2=7.71e-10  M=0.000 μB ∫|m|=0.000 μB
SCF converged after 20 iterations
Magnetization: 0.0000 μB (260.0000 up, 260.0000 down)
Absolute magnetization: 0.0000 μB (∫|ρ↑−ρ↓|, with the PAW one-centre terms)
E sigma→0 (E₀):  -126515.552872 eV

Our DFT code, spin-polarised r²SCAN, polymorph F3-16, seeded moments: parallel (some lines and columns)
Crystal: 60 atoms, lattice volume = 955.827 Å³
Starting moments: Σ|m| = 60 μB on 60 of 60 sites
SCF iter   1: F=-126396.871185 eV  dr2=1.89e2  M=0.721 μB ∫|m|=9.322 μB
SCF iter   2: F=-126493.097044 eV  dr2=4.92e1  M=0.000 μB ∫|m|=6.423 μB
SCF iter  10: F=-126516.275442 eV  dr2=1.22e-3  M=0.000 μB ∫|m|=0.239 μB
SCF iter  19: F=-126516.278198 eV  dr2=1.41e-9  M=0.000 μB ∫|m|=0.000 μB
SCF converged after 19 iterations
Magnetization: 0.0000 μB (260.0000 up, 260.0000 down)
Absolute magnetization: 0.0001 μB (∫|ρ↑−ρ↓|, with the PAW one-centre terms)
E sigma→0 (E₀):  -126516.278198 eV

Our DFT code, spin-polarised r²SCAN, polymorph F3-16, seeded moments: opposed 1 (some lines and columns)
Crystal: 60 atoms, lattice volume = 955.827 Å³
Starting moments: Σ|m| = 60 μB on 60 of 60 sites
SCF iter   1: F=-126392.339549 eV  dr2=1.93e2  M=0.018 μB ∫|m|=11.617 μB
SCF iter   2: F=-126495.528291 eV  dr2=4.36e1  M=0.000 μB ∫|m|=7.440 μB
SCF iter  11: F=-126516.277520 eV  dr2=1.17e-3  M=0.000 μB ∫|m|=0.089 μB
SCF iter  20: F=-126516.278198 eV  dr2=2.18e-9  M=0.000 μB ∫|m|=0.000 μB
SCF converged after 20 iterations
Magnetization: 0.0000 μB (260.0000 up, 260.0000 down)
Absolute magnetization: 0.0001 μB (∫|ρ↑−ρ↓|, with the PAW one-centre terms)
E sigma→0 (E₀):  -126516.278198 eV

Our DFT code, spin-polarised r²SCAN, polymorph F3-16, seeded moments: opposed 2 (some lines and columns)
Crystal: 60 atoms, lattice volume = 955.827 Å³
Starting moments: Σ|m| = 60 μB on 60 of 60 sites
SCF iter   1: F=-126395.133190 eV  dr2=1.90e2  M=0.003 μB ∫|m|=11.051 μB
SCF iter   2: F=-126495.441930 eV  dr2=4.39e1  M=0.000 μB ∫|m|=7.239 μB
SCF iter  11: F=-126516.277528 eV  dr2=1.13e-3  M=0.000 μB ∫|m|=0.093 μB
SCF iter  20: F=-126516.278198 eV  dr2=2.14e-9  M=0.000 μB ∫|m|=0.000 μB
SCF converged after 20 iterations
Magnetization: 0.0000 μB (260.0000 up, 260.0000 down)
Absolute magnetization: 0.0001 μB (∫|ρ↑−ρ↓|, with the PAW one-centre terms)
E sigma→0 (E₀):  -126516.278198 eV

Our DFT code, spin-polarised r²SCAN, polymorph F3 (state F3-1), seeded moments: parallel (some lines and columns)
Crystal: 60 atoms, lattice volume = 958.660 Å³
Starting moments: Σ|m| = 60 μB on 60 of 60 sites
SCF iter   1: F=-126383.120451 eV  dr2=2.04e2  M=1.821 μB ∫|m|=10.038 μB
SCF iter   2: F=-126497.120333 eV  dr2=4.28e1  M=0.000 μB ∫|m|=6.422 μB
SCF iter  11: F=-126516.390108 eV  dr2=1.18e-3  M=0.000 μB ∫|m|=0.069 μB
SCF iter  20: F=-126516.390689 eV  dr2=1.70e-9  M=0.000 μB ∫|m|=0.000 μB
SCF converged after 20 iterations
Magnetization: 0.0000 μB (260.0000 up, 260.0000 down)
Absolute magnetization: 0.0000 μB (∫|ρ↑−ρ↓|, with the PAW one-centre terms)
E sigma→0 (E₀):  -126516.390689 eV

Our DFT code, spin-polarised r²SCAN, polymorph F3 (state F3-1), seeded moments: opposed 1 (some lines and columns)
Crystal: 60 atoms, lattice volume = 958.660 Å³
Starting moments: Σ|m| = 60 μB on 60 of 60 sites
SCF iter   1: F=-126386.352372 eV  dr2=1.99e2  M=0.800 μB ∫|m|=11.995 μB
SCF iter   2: F=-126492.597472 eV  dr2=4.91e1  M=0.000 μB ∫|m|=7.517 μB
SCF iter  11: F=-126516.390201 eV  dr2=6.94e-4  M=0.000 μB ∫|m|=0.087 μB
SCF iter  20: F=-126516.390689 eV  dr2=3.18e-10  M=0.000 μB ∫|m|=0.000 μB
SCF converged after 20 iterations
Magnetization: 0.0000 μB (260.0000 up, 260.0000 down)
Absolute magnetization: 0.0000 μB (∫|ρ↑−ρ↓|, with the PAW one-centre terms)
E sigma→0 (E₀):  -126516.390689 eV

Our DFT code, spin-polarised r²SCAN, polymorph F3 (state F3-1), seeded moments: opposed 2 (some lines and columns)
Crystal: 60 atoms, lattice volume = 958.660 Å³
Starting moments: Σ|m| = 60 μB on 60 of 60 sites
SCF iter   1: F=-126382.721532 eV  dr2=2.03e2  M=0.500 μB ∫|m|=11.981 μB
SCF iter   2: F=-126494.073186 eV  dr2=4.68e1  M=0.000 μB ∫|m|=7.364 μB
SCF iter  11: F=-126516.390271 eV  dr2=6.07e-4  M=0.000 μB ∫|m|=0.079 μB
SCF iter  20: F=-126516.390689 eV  dr2=2.65e-10  M=0.000 μB ∫|m|=0.000 μB
SCF converged after 20 iterations
Magnetization: 0.0000 μB (260.0000 up, 260.0000 down)
Absolute magnetization: 0.0000 μB (∫|ρ↑−ρ↓|, with the PAW one-centre terms)
E sigma→0 (E₀):  -126516.390689 eV

Our DFT code, spin-polarised r²SCAN, polymorph S106, seeded moments: parallel (some lines and columns)
Crystal: 60 atoms, lattice volume = 957.793 Å³
Starting moments: Σ|m| = 60 μB on 60 of 60 sites
SCF iter   1: F=-126183.541877 eV  dr2=4.16e2  M=7.967 μB ∫|m|=14.227 μB
SCF iter   2: F=-126487.797886 eV  dr2=5.90e1  M=0.000 μB ∫|m|=6.667 μB
SCF iter  11: F=-126516.267472 eV  dr2=1.62e-3  M=0.000 μB ∫|m|=0.024 μB
SCF iter  20: F=-126516.269493 eV  dr2=1.05e-9  M=0.000 μB ∫|m|=0.000 μB
SCF converged after 20 iterations
Magnetization: 0.0000 μB (260.0000 up, 260.0000 down)
Absolute magnetization: 0.0000 μB (∫|ρ↑−ρ↓|, with the PAW one-centre terms)
E sigma→0 (E₀):  -126516.269493 eV

Our DFT code, spin-polarised r²SCAN, polymorph S106, seeded moments: opposed 1 (some lines and columns)
Crystal: 60 atoms, lattice volume = 957.793 Å³
Starting moments: Σ|m| = 60 μB on 60 of 60 sites
SCF iter   1: F=-126272.043211 eV  dr2=3.24e2  M=0.913 μB ∫|m|=13.171 μB
SCF iter   2: F=-126494.712446 eV  dr2=4.57e1  M=0.000 μB ∫|m|=7.275 μB
SCF iter  11: F=-126516.269015 eV  dr2=1.06e-3  M=0.000 μB ∫|m|=0.050 μB
SCF iter  20: F=-126516.269493 eV  dr2=2.13e-9  M=0.000 μB ∫|m|=0.000 μB
SCF converged after 20 iterations
Magnetization: 0.0000 μB (260.0000 up, 260.0000 down)
Absolute magnetization: 0.0000 μB (∫|ρ↑−ρ↓|, with the PAW one-centre terms)
E sigma→0 (E₀):  -126516.269493 eV

Our DFT code, spin-polarised r²SCAN, polymorph S106, seeded moments: opposed 2 (some lines and columns)
Crystal: 60 atoms, lattice volume = 957.793 Å³
Starting moments: Σ|m| = 60 μB on 60 of 60 sites
SCF iter   1: F=-126264.733914 eV  dr2=3.32e2  M=-0.948 μB ∫|m|=13.953 μB
SCF iter   2: F=-126494.603661 eV  dr2=4.60e1  M=0.000 μB ∫|m|=7.188 μB
SCF iter  11: F=-126516.269017 eV  dr2=1.06e-3  M=0.000 μB ∫|m|=0.052 μB
SCF iter  20: F=-126516.269493 eV  dr2=2.19e-9  M=0.000 μB ∫|m|=0.000 μB
SCF converged after 20 iterations
Magnetization: 0.0000 μB (260.0000 up, 260.0000 down)
Absolute magnetization: 0.0000 μB (∫|ρ↑−ρ↓|, with the PAW one-centre terms)
E sigma→0 (E₀):  -126516.269493 eV

Our DFT code, spin-polarised r²SCAN, polymorph S20, seeded moments: parallel (some lines and columns)
Crystal: 60 atoms, lattice volume = 966.595 Å³
Starting moments: Σ|m| = 60 μB on 60 of 60 sites
SCF iter   1: F=-126163.317351 eV  dr2=4.31e2  M=7.633 μB ∫|m|=14.159 μB
SCF iter   2: F=-126492.395135 eV  dr2=5.17e1  M=0.000 μB ∫|m|=6.605 μB
SCF iter  11: F=-126516.630647 eV  dr2=6.57e-3  M=0.000 μB ∫|m|=0.060 μB
SCF iter  21: F=-126516.634269 eV  dr2=4.27e-10  M=0.000 μB ∫|m|=0.000 μB
SCF converged after 21 iterations
Magnetization: 0.0000 μB (260.0000 up, 260.0000 down)
Absolute magnetization: 0.0000 μB (∫|ρ↑−ρ↓|, with the PAW one-centre terms)
E sigma→0 (E₀):  -126516.634269 eV

Our DFT code, spin-polarised r²SCAN, polymorph S20, seeded moments: opposed 1 (some lines and columns)
Crystal: 60 atoms, lattice volume = 966.595 Å³
Starting moments: Σ|m| = 60 μB on 60 of 60 sites
SCF iter   1: F=-126149.856920 eV  dr2=4.44e2  M=2.930 μB ∫|m|=15.369 μB
SCF iter   2: F=-126488.665149 eV  dr2=5.66e1  M=0.000 μB ∫|m|=7.493 μB
SCF iter  11: F=-126516.629714 eV  dr2=9.41e-3  M=0.000 μB ∫|m|=0.054 μB
SCF iter  21: F=-126516.634269 eV  dr2=1.09e-9  M=0.000 μB ∫|m|=0.000 μB
SCF converged after 21 iterations
Magnetization: 0.0000 μB (260.0000 up, 260.0000 down)
Absolute magnetization: 0.0001 μB (∫|ρ↑−ρ↓|, with the PAW one-centre terms)
E sigma→0 (E₀):  -126516.634269 eV

Our DFT code, spin-polarised r²SCAN, polymorph S20, seeded moments: opposed 2 (some lines and columns)
Crystal: 60 atoms, lattice volume = 966.595 Å³
Starting moments: Σ|m| = 60 μB on 60 of 60 sites
SCF iter   1: F=-126087.012962 eV  dr2=5.08e2  M=-1.863 μB ∫|m|=15.767 μB
SCF iter   2: F=-126491.844876 eV  dr2=5.17e1  M=0.000 μB ∫|m|=7.147 μB
SCF iter  11: F=-126516.632404 eV  dr2=1.59e-3  M=0.000 μB ∫|m|=0.067 μB
SCF iter  20: F=-126516.634269 eV  dr2=2.07e-9  M=0.000 μB ∫|m|=0.000 μB
SCF converged after 20 iterations
Magnetization: 0.0000 μB (260.0000 up, 260.0000 down)
Absolute magnetization: 0.0001 μB (∫|ρ↑−ρ↓|, with the PAW one-centre terms)
E sigma→0 (E₀):  -126516.634269 eV

Our DFT code, spin-polarised r²SCAN, polymorph S23, seeded moments: parallel (some lines and columns)
Crystal: 60 atoms, lattice volume = 964.481 Å³
Starting moments: Σ|m| = 60 μB on 60 of 60 sites
SCF iter   1: F=-126248.671603 eV  dr2=3.46e2  M=6.002 μB ∫|m|=12.981 μB
SCF iter   2: F=-126490.453095 eV  dr2=5.52e1  M=0.000 μB ∫|m|=6.579 μB
SCF iter  11: F=-126516.596831 eV  dr2=1.49e-3  M=0.000 μB ∫|m|=0.030 μB
SCF iter  20: F=-126516.598520 eV  dr2=1.22e-9  M=0.000 μB ∫|m|=0.000 μB
SCF converged after 20 iterations
Magnetization: 0.0000 μB (260.0000 up, 260.0000 down)
Absolute magnetization: 0.0000 μB (∫|ρ↑−ρ↓|, with the PAW one-centre terms)
E sigma→0 (E₀):  -126516.598520 eV

Our DFT code, spin-polarised r²SCAN, polymorph S23, seeded moments: opposed 1 (some lines and columns)
Crystal: 60 atoms, lattice volume = 964.481 Å³
Starting moments: Σ|m| = 60 μB on 60 of 60 sites
SCF iter   1: F=-126296.713245 eV  dr2=2.95e2  M=0.343 μB ∫|m|=14.368 μB
SCF iter   2: F=-126487.581894 eV  dr2=5.83e1  M=0.000 μB ∫|m|=7.634 μB
SCF iter  11: F=-126516.596886 eV  dr2=1.39e-3  M=0.000 μB ∫|m|=0.015 μB
SCF iter  20: F=-126516.598520 eV  dr2=1.22e-9  M=0.000 μB ∫|m|=0.000 μB
SCF converged after 20 iterations
Magnetization: 0.0000 μB (260.0000 up, 260.0000 down)
Absolute magnetization: 0.0000 μB (∫|ρ↑−ρ↓|, with the PAW one-centre terms)
E sigma→0 (E₀):  -126516.598520 eV

Our DFT code, spin-polarised r²SCAN, polymorph S23, seeded moments: opposed 2 (some lines and columns)
Crystal: 60 atoms, lattice volume = 964.481 Å³
Starting moments: Σ|m| = 60 μB on 60 of 60 sites
SCF iter   1: F=-126264.653102 eV  dr2=3.29e2  M=2.167 μB ∫|m|=15.258 μB
SCF iter   2: F=-126490.053328 eV  dr2=5.46e1  M=0.000 μB ∫|m|=7.485 μB
SCF iter  11: F=-126516.596920 eV  dr2=1.29e-3  M=0.000 μB ∫|m|=0.017 μB
SCF iter  20: F=-126516.598520 eV  dr2=1.07e-9  M=0.000 μB ∫|m|=0.000 μB
SCF converged after 20 iterations
Magnetization: 0.0000 μB (260.0000 up, 260.0000 down)
Absolute magnetization: 0.0000 μB (∫|ρ↑−ρ↓|, with the PAW one-centre terms)
E sigma→0 (E₀):  -126516.598520 eV

Our DFT code, spin-polarised r²SCAN, polymorph S5, seeded moments: parallel (some lines and columns)
Crystal: 60 atoms, lattice volume = 972.542 Å³
Starting moments: Σ|m| = 60 μB on 60 of 60 sites
SCF iter   1: F=-126396.896902 eV  dr2=1.89e2  M=1.139 μB ∫|m|=9.453 μB
SCF iter   2: F=-126494.103620 eV  dr2=4.83e1  M=0.000 μB ∫|m|=6.462 μB
SCF iter  10: F=-126516.680918 eV  dr2=2.09e-3  M=0.000 μB ∫|m|=0.240 μB
SCF iter  19: F=-126516.683953 eV  dr2=1.38e-9  M=0.000 μB ∫|m|=0.000 μB
SCF converged after 19 iterations
Magnetization: 0.0000 μB (260.0000 up, 260.0000 down)
Absolute magnetization: 0.0001 μB (∫|ρ↑−ρ↓|, with the PAW one-centre terms)
E sigma→0 (E₀):  -126516.683953 eV

Our DFT code, spin-polarised r²SCAN, polymorph S5, seeded moments: opposed 1 (some lines and columns)
Crystal: 60 atoms, lattice volume = 972.542 Å³
Starting moments: Σ|m| = 60 μB on 60 of 60 sites
SCF iter   1: F=-126396.078216 eV  dr2=1.89e2  M=0.000 μB ∫|m|=11.430 μB
SCF iter   2: F=-126493.755023 eV  dr2=4.76e1  M=0.000 μB ∫|m|=7.390 μB
SCF iter  10: F=-126516.681124 eV  dr2=1.43e-3  M=0.000 μB ∫|m|=0.220 μB
SCF iter  19: F=-126516.683953 eV  dr2=1.46e-9  M=0.000 μB ∫|m|=0.000 μB
SCF converged after 19 iterations
Magnetization: 0.0000 μB (260.0000 up, 260.0000 down)
Absolute magnetization: 0.0000 μB (∫|ρ↑−ρ↓|, with the PAW one-centre terms)
E sigma→0 (E₀):  -126516.683953 eV

Our DFT code, spin-polarised r²SCAN, polymorph S5, seeded moments: opposed 2 (some lines and columns)
Crystal: 60 atoms, lattice volume = 972.542 Å³
Starting moments: Σ|m| = 60 μB on 60 of 60 sites
SCF iter   1: F=-126395.960818 eV  dr2=1.89e2  M=-0.499 μB ∫|m|=10.865 μB
SCF iter   2: F=-126496.417413 eV  dr2=4.32e1  M=0.000 μB ∫|m|=7.028 μB
SCF iter  11: F=-126516.682022 eV  dr2=1.64e-3  M=0.000 μB ∫|m|=0.095 μB
SCF iter  20: F=-126516.683953 eV  dr2=1.73e-9  M=0.000 μB ∫|m|=0.000 μB
SCF converged after 20 iterations
Magnetization: 0.0000 μB (260.0000 up, 260.0000 down)
Absolute magnetization: 0.0000 μB (∫|ρ↑−ρ↓|, with the PAW one-centre terms)
E sigma→0 (E₀):  -126516.683953 eV

Our DFT code, spin-polarised r²SCAN, polymorph S86, seeded moments: parallel (some lines and columns)
Crystal: 60 atoms, lattice volume = 958.299 Å³
Starting moments: Σ|m| = 60 μB on 60 of 60 sites
SCF iter   1: F=-126403.792804 eV  dr2=1.82e2  M=0.500 μB ∫|m|=9.294 μB
SCF iter   2: F=-126494.336362 eV  dr2=4.76e1  M=0.000 μB ∫|m|=6.417 μB
SCF iter  10: F=-126516.284455 eV  dr2=1.22e-3  M=0.000 μB ∫|m|=0.236 μB
SCF iter  19: F=-126516.287215 eV  dr2=1.16e-9  M=0.000 μB ∫|m|=0.000 μB
SCF converged after 19 iterations
Magnetization: 0.0000 μB (260.0000 up, 260.0000 down)
Absolute magnetization: 0.0000 μB (∫|ρ↑−ρ↓|, with the PAW one-centre terms)
E sigma→0 (E₀):  -126516.287215 eV

Our DFT code, spin-polarised r²SCAN, polymorph S86, seeded moments: opposed 1 (some lines and columns)
Crystal: 60 atoms, lattice volume = 958.299 Å³
Starting moments: Σ|m| = 60 μB on 60 of 60 sites
SCF iter   1: F=-126399.816226 eV  dr2=1.85e2  M=0.000 μB ∫|m|=11.212 μB
SCF iter   2: F=-126495.630076 eV  dr2=4.39e1  M=0.000 μB ∫|m|=7.352 μB
SCF iter  10: F=-126516.284118 eV  dr2=2.10e-3  M=0.000 μB ∫|m|=0.219 μB
SCF iter  19: F=-126516.287215 eV  dr2=7.73e-9  M=0.000 μB ∫|m|=0.000 μB
SCF converged after 19 iterations
Magnetization: 0.0000 μB (260.0000 up, 260.0000 down)
Absolute magnetization: 0.0000 μB (∫|ρ↑−ρ↓|, with the PAW one-centre terms)
E sigma→0 (E₀):  -126516.287215 eV

Our DFT code, spin-polarised r²SCAN, polymorph S86, seeded moments: opposed 2 (some lines and columns)
Crystal: 60 atoms, lattice volume = 958.299 Å³
Starting moments: Σ|m| = 60 μB on 60 of 60 sites
SCF iter   1: F=-126398.626036 eV  dr2=1.86e2  M=-0.184 μB ∫|m|=10.877 μB
SCF iter   2: F=-126493.455728 eV  dr2=4.79e1  M=0.000 μB ∫|m|=7.182 μB
SCF iter  10: F=-126516.284468 eV  dr2=9.55e-4  M=0.000 μB ∫|m|=0.226 μB
SCF iter  19: F=-126516.287215 eV  dr2=9.66e-10  M=0.000 μB ∫|m|=0.000 μB
SCF converged after 19 iterations
Magnetization: 0.0000 μB (260.0000 up, 260.0000 down)
Absolute magnetization: 0.0001 μB (∫|ρ↑−ρ↓|, with the PAW one-centre terms)
E sigma→0 (E₀):  -126516.287215 eV
